# The study of a defect for S1: PoPtO3

Its self-consistent runs, the preliminary ones and those for corrections included. Energies and band edges depend on the cutoff and k-points, and different programs and functionals share no zero. A gap that is reported also takes in k-points off these meshes. More runs aren't shown, and the results use them
| Program | Functional | Cutoff (eV) | Cell | Å³/atom | k-points | Energy (eV) | Band edges on its mesh (eV) | Pressure (GPa) | Largest force (eV/Å) |
| --- | --- | --- | --- | --- | --- | --- | --- | --- | --- |
| Our DFT code | r2scan+rvv10 | 500 | Pt4Po4O12 | 14.373 | 12 | −124547.83575 | 12.5474 13.9265 | −0.483 | 0.0583 |
| VASP | r2scan+rvv10 | 420 | I4 | 44.250 | 32 | −97.33622 |  | −0.621 | 0.0293 |
| VASP | r2scan+rvv10 | 420 | Pt1 | 15.293 | 120 | −51.34876 |  | −1.161 | 0.0000 |
| Our DFT code | r2scan+rvv10 (spin) | 500 | Pt6O8 | 12.548 | 8 | −79736.52355 |  | −3.067 | 0.0000 |
| Our DFT code | r2scan+rvv10 | 500 | Pt6O8 | 12.393 | 10 | −79736.40026 |  | 0.147 | 0.0000 |
| Our DFT code | r2scan+rvv10 (spin) | 420 | Pt6O8 | 12.393 | 10 | −79736.48803 |  | −0.019 | 0.0000 |
| Our DFT code | r2scan+rvv10 | 420 | Pt6O8 | 12.393 | 10 | −79736.48288 |  | −0.020 | 0.0000 |
| Our DFT code | r2scan+rvv10 (spin) | 420 | Pt6O8 | 12.393 | 16 | −79736.48288 |  | −0.018 | 0.0000 |
| Our DFT code | r2scan+rvv10 (spin) | 420 | Pt6O8 | 12.393 | 20 | −79736.48806 |  | −0.019 | 0.0000 |
| Our DFT code | r2scan+rvv10 | 500 | Pt6O8 | 12.393 | 28 | −79736.49454 |  | 0.049 | 0.0000 |
| Our DFT code | r2scan+rvv10 (spin) | 500 | Pt7I15 | 32.943 | 4 | −200629.88769 |  | −1.360 | 0.3337 |
| Our DFT code | r2scan+rvv10 (spin) | 500 | Pt7I15 | 32.439 | 4 | −200629.96370 |  | −0.045 | 0.0163 |
| Our DFT code | r2scan+rvv10 | 420 | Pt7I15 | 32.439 | 4 | −200629.90772 |  | −0.044 | 0.0149 |
| Our DFT code | r2scan+rvv10 (spin) | 420 | Pt7I15 | 32.439 | 4 | −200629.91197 |  | −0.043 | 0.0159 |
| Our DFT code | r2scan+rvv10 (spin) | 420 | Pt7I15 | 32.439 | 4 | −200629.91199 |  | −0.043 | 0.0160 |
| Our DFT code | r2scan+rvv10 (spin) | 420 | Pt7I15 | 32.439 | 6 | −200629.91197 |  | −0.043 | 0.0159 |
| Our DFT code | r2scan+rvv10 (spin) | 500 | Pt7I15 | 32.439 | 10 | −200630.12058 |  | −0.120 | 0.0106 |

Its other runs
| Program | Run | Functional | Cutoff or basis | Atoms | k-mesh | Charge | Energy (eV) | Levels round the gap (eV) |
| --- | --- | --- | --- | --- | --- | --- | --- | --- |
| VASP | supercell | pbesol | 300 eV | 80 | one point |  | −480.02140 | 6.235 6.250 7.863 7.993 |
| VASP | supercell | pbesol | 300 eV | 80 | one point | +1 | −482.10422 | 6.216 6.228 7.516 7.753 |
| VASP | supercell | pbesol | 300 eV | 80 | one point | -1 | −467.67807 | 6.267 6.721 7.338 7.575 |
| VASP | supercell | pbesol | 300 eV | 80 | one point | -1 | −467.67648 | 6.262 6.770 7.381 7.567 |
| VASP | supercell | pbesol | 300 eV | 80 | one point | -1 | −467.72202 | 6.257 6.884 7.528 7.650 |
| VASP | supercell | pbesol | 300 eV | 80 | one point | -1 | −467.71925 | 6.250 6.861 7.491 7.631 |
| VASP | supercell | pbesol | 300 eV | 80 | one point | -3 | −453.26013 | 6.925 7.193 7.482 7.802 |
| VASP | supercell | pbesol | 300 eV | 80 | one point | -3 | −453.26764 | 6.931 7.169 7.373 7.797 |
| VASP | supercell | pbesol | 300 eV | 80 | one point | -3 | −453.25944 | 6.925 7.194 7.479 7.801 |
| VASP | supercell | pbesol | 300 eV | 80 | one point | -3 | −453.25584 | 6.931 7.179 7.484 7.795 |
| VASP | supercell | pbesol | 300 eV | 80 | one point | -3 | −453.22552 | 6.991 7.197 7.797 7.895; 6.329 7.034 7.293 7.452 |
| VASP | supercell | pbesol | 300 eV | 80 | one point | -2 | −460.48402 | 6.870 7.055 7.448 7.834; 6.299 6.976 7.266 7.505 |
| VASP | supercell | pbesol | 300 eV | 80 | one point | -2 | −460.47588 | 6.907 7.037 7.310 7.829; 6.299 6.934 7.268 7.386 |
| VASP | supercell | pbesol | 300 eV | 80 | one point | -2 | −460.50117 | 6.760 7.053 7.485 7.837; 6.275 6.849 7.310 7.556 |
| VASP | supercell | pbesol | 300 eV | 80 | one point | -2 | −460.28357 | 6.958 7.087 7.827 7.921; 6.261 6.313 7.127 7.355 |
| VASP | supercell | pbesol | 300 eV | 80 | one point |  | −474.88451 | 6.223 6.922 7.748 7.794; 6.222 6.239 7.235 7.777 |
| VASP | supercell | pbesol | 300 eV | 80 | one point |  | −474.72317 | 6.218 6.847 7.416 7.650; 6.202 6.233 7.199 7.497 |
| VASP | supercell | pbesol | 300 eV | 80 | one point |  | −474.88523 | 6.221 6.918 7.750 7.792; 6.219 6.235 7.227 7.779 |
| VASP | supercell | r2scan+rvv10 | 420 eV | 80 | one point |  | −2110.67772 | 5.747 5.874 7.840 7.954 |
| VASP | supercell | r2scan+rvv10 | 420 eV | 80 | one point | +1 | −2079.13776 | 5.743 5.840 7.498 7.726 |
| VASP | supercell | r2scan+rvv10 | 420 eV | 80 | one point | -1 | −2065.20342 | 5.846 6.480 7.370 7.582 |
| VASP | supercell | r2scan+rvv10 | 420 eV | 80 | one point | -3 | −2051.44477 | 6.569 6.803 7.738 7.825; 5.940 6.699 7.228 7.370 |
| VASP | supercell | r2scan+rvv10 | 420 eV | 80 | one point | -2 | −2058.25785 | 6.364 6.622 7.244 7.786; 5.866 6.481 7.219 7.366 |
| VASP | supercell | r2scan+rvv10 | 420 eV | 80 | one point |  | −2072.10293 | 5.839 6.512 7.704 7.713; 5.739 5.861 7.145 7.756 |
| VASP | supercell distorted for a carrier | pbesol | 300 eV | 80 | one point | +1 | −481.75951 | 6.217 6.220 6.783 7.661 |
| VASP | supercell distorted for a carrier | pbesol | 300 eV | 80 | one point | +1 | −481.78898 | 6.219 6.221 6.825 7.652 |
| VASP | supercell distorted for a carrier | r2scan+rvv10 | 420 eV | 80 | one point | +1 | −2078.63688 | 5.743 5.840 6.473 7.629 |
| VASP | supercell | pbesol | 300 eV | 80 | one point | +1 | −482.10315 | 6.216 6.226 7.514 7.753 |
| VASP | supercell | pbesol | 300 eV | 80 | one point |  | −480.02030 | 6.233 6.250 7.863 7.991 |
